# Excerpts of the DFT runs: Sr3Sn2Mo7O28

Calculated with VASP (r²SCAN+rVV10).

The nominal charges in Sr3Sn2Mo7O28 are Sr +2, Sn +4, Mo +6 and O -2.

VASP, the last line of OSZICAR for every state that had DFT:
polymorph F1, state F1-1, 40 atoms: 1 F= -.54888696E+03 E0= -.54888696E+03  d E =-.137788E-17
    E0 / atoms = -548.88696 / 40 = -13.72217 eV
polymorph F1, state F1-2, 40 atoms: 1 F= -.54884675E+03 E0= -.54884675E+03  d E =-.665635E-32
    E0 / atoms = -548.84675 / 40 = -13.72117 eV
polymorph S44, state S44, 40 atoms: 1 F= -.54803629E+03 E0= -.54803629E+03  d E =-.713747E-52
    E0 / atoms = -548.03629 / 40 = -13.70091 eV
polymorph S37, state S37, 40 atoms: 1 F= -.54796198E+03 E0= -.54796198E+03  d E =-.467465E-39
    E0 / atoms = -547.96198 / 40 = -13.69905 eV
polymorph S45, state S45, 40 atoms: 1 F= -.54787255E+03 E0= -.54787255E+03  d E =-.789532E-16
    E0 / atoms = -547.87255 / 40 = -13.69681 eV
polymorph S33, state S33, 40 atoms: 1 F= -.54785096E+03 E0= -.54785096E+03  d E =-.157227E-12
    E0 / atoms = -547.85096 / 40 = -13.69627 eV
polymorph S62, state S62, 40 atoms: 1 F= -.54776509E+03 E0= -.54776509E+03  d E =-.751969E-59
    E0 / atoms = -547.76509 / 40 = -13.69413 eV
polymorph S71, state S71, 40 atoms: 1 F= -.54772826E+03 E0= -.54772826E+03  d E =-.120506E-28
    E0 / atoms = -547.72826 / 40 = -13.69321 eV
polymorph S57, state S57, 40 atoms: 1 F= -.54770961E+03 E0= -.54770961E+03  d E =-.354660E-11
    E0 / atoms = -547.70961 / 40 = -13.69274 eV
polymorph F1, state F1-SQS, 40 atoms: 1 F= -.54487395E+03 E0= -.54487395E+03  d E =-.123784E-12
    E0 / atoms = -544.87395 / 40 = -13.62185 eV
The same for the competing phases that are in no reaction up to 1200 K:
Mo9O26, 140 atoms: 1 F= -.18550510E+04 E0= -.18550066E+04  d E =-.888570E-01
    E0 / atoms = -1855.00660 / 140 = -13.25005 eV
O2 (a lone molecule), 2 atoms: 1 F= -.11518314E+02 E0= -.11518314E+02  d E =-.718967E-29  mag=     2.0000
    E0 / atoms = -11.51831 / 2 = -5.75916 eV

VASP's OSZICAR for state F1-1:
       N       E                     dE             d eps       ncg     rms          rms(c)
DAV:   1    -0.549352998871E+03   -0.54935E+03   -0.72958E+00 13880   0.212E+01    0.135E+01
DAV:   2    -0.548962104631E+03    0.39089E+00   -0.19344E+00 14864   0.139E+01    0.105E+01
DAV:   3    -0.548895368263E+03    0.66736E-01   -0.37072E-01 15448   0.550E+00    0.652E+00
DAV:   4    -0.548890251082E+03    0.51172E-02   -0.87328E-02 15008   0.324E+00    0.264E+00
DAV:   5    -0.548886784163E+03    0.34669E-02   -0.18814E-02 15288   0.137E+00    0.362E-01
DAV:   6    -0.548886931651E+03   -0.14749E-03   -0.34257E-03 15584   0.314E-01    0.319E-01
DAV:   7    -0.548886979768E+03   -0.48117E-04   -0.59165E-04 15120   0.161E-01    0.121E-01
DAV:   8    -0.548886959352E+03    0.20416E-04   -0.72552E-05  9840   0.909E-02    0.355E-02
DAV:   9    -0.548886955918E+03    0.34345E-05   -0.12927E-05  6672   0.483E-02
   1 F= -.54888696E+03 E0= -.54888696E+03  d E =-.137788E-17

VASP's OUTCAR for state F1-1, positions and forces, with the atoms in the order O O O O O O O O O O O O O O O O O O O O O O O O O O O O Sr Sr Sr Mo Mo Mo Mo Mo Mo Mo Sn Sn:
 POSITION                                       TOTAL-FORCE (eV/Angst)
 -----------------------------------------------------------------------------------
      2.58570      6.17981      1.79619        -0.000291     -0.000268     -0.001996
      3.25593      3.39662      3.59683         0.002270     -0.001578     -0.001855
      5.33506     -1.35305      4.19805        -0.002933      0.004588      0.000705
      4.43424      3.91442      1.43764        -0.001112     -0.004802     -0.000170
      2.77481      0.22624      4.01660         0.002465      0.005116      0.001353
      1.71969      1.24123      6.21681        -0.004999      0.005863     -0.003267
      7.31596     -3.07387      8.96705        -0.004408     -0.003076      0.005835
      0.89053     -1.27955      5.54418         0.011885     -0.008942     -0.005158
      2.38392      0.78532      8.69359        -0.001147     -0.000824      0.001906
      4.81761     -1.89485      9.33696         0.001511      0.002085      0.003323
      2.09758      4.57211      5.58925         0.016026     -0.013104      0.002843
      0.69372      5.08311      3.31369         0.000807     -0.003862     -0.000695
      4.10546     -0.10662      6.69765        -0.002562     -0.002190     -0.002581
      2.58437      3.27352      7.86813         0.000610      0.001355      0.003184
      2.51011      1.22558      1.39765        -0.000846     -0.000953      0.000220
      0.56028      0.02731      3.08473        -0.002104     -0.003591      0.003104
      0.83075      2.53232      4.08508         0.002655     -0.008345      0.004867
     -0.45461      2.81246      1.30895        -0.004749     -0.004323     -0.000439
      5.85976      3.91150      4.11204         0.007938      0.000560      0.005251
      4.55736      4.83686      6.62505        -0.003072     -0.000325     -0.001219
      4.89590      1.85072      8.53239         0.001488     -0.000014      0.001182
      4.19097      2.30163      5.76216         0.003077     -0.000211     -0.003341
     -0.32403     -0.50842      7.95684        -0.002365      0.000672     -0.004240
      0.05352      5.96523      0.94043        -0.001269     -0.001278     -0.000813
      6.58768      0.85358      5.36372         0.008593     -0.000074      0.002411
      5.17711      1.23179      2.81987         0.000520      0.002346     -0.001664
     -0.36875      3.73219      6.40901        -0.001107     -0.004806     -0.006175
      2.10438     -1.80711      8.02051         0.006790     -0.005529     -0.002197
     -0.03686      1.89816      7.98993         0.000644     -0.000799      0.000450
      1.84081      3.62736      1.56123        -0.000840      0.001188      0.000082
      5.02010      6.34345      1.53004         0.001948      0.002713      0.000380
      0.49124      4.09128      4.76297        -0.029379      0.013474     -0.007092
      0.85648      0.39382      4.89955        -0.008472      0.015424      0.000556
      3.42717      1.68728      7.60774        -0.000824     -0.003567      0.000470
      5.30299      2.40669      1.42169         0.000805      0.005656     -0.001945
      2.34499     -0.36220      2.07565         0.001505      0.003188     -0.002250
      4.23489      4.21768      4.74093         0.001617     -0.006628     -0.005873
      0.34488     -2.07592      7.63175         0.000407      0.007881      0.010779
      4.03088     -2.01611      7.44245         0.002363      0.004582      0.003136
      4.62613      0.53574      4.77026        -0.003442      0.002393      0.000934
 -----------------------------------------------------------------------------------
    total drift:                                0.002544      0.000343     -0.002823
